# A search under pressure: Rb3Er2Cl3O12

DFT here is VASP in r²SCAN+rVV10.

S689 at 5 GPa, as DFT relaxed it:
P1; a 6.334, b 6.536, c 15.529, α 87.1, β 78.7, γ 83.8
Rb 0.719 0.503 0.170
Rb 0.182 0.988 0.166
Rb 0.884 0.998 0.828
Rb 0.419 0.513 0.838
Rb 0.031 0.977 0.495
Rb 0.572 0.521 0.506
Er 0.454 0.965 0.670
Er 0.998 0.542 0.674
Er 0.149 0.533 0.331
Er 0.605 0.956 0.327
Cl 0.375 0.035 0.842
Cl 0.920 0.467 0.847
Cl 0.229 0.460 0.160
Cl 0.682 0.029 0.154
Cl 0.079 0.441 0.505
Cl 0.524 0.057 0.497
O 0.896 0.158 0.313
O 0.462 0.298 0.323
O 0.141 0.200 0.678
O 0.705 0.341 0.688
O 0.007 0.739 0.040
O 0.482 0.766 0.032
O 0.073 0.323 0.008
O 0.539 0.183 0.991
O 0.028 0.150 0.999
O 0.580 0.355 0.003
O 0.622 0.765 0.967
O 0.092 0.742 0.963
O 0.361 0.734 0.380
O 0.859 0.753 0.380
O 0.744 0.746 0.622
O 0.242 0.763 0.622
O 0.287 0.189 0.335
O 0.848 0.341 0.348
O 0.753 0.158 0.653
O 0.316 0.309 0.667
O 0.395 0.751 0.282
O 0.896 0.740 0.282
O 0.707 0.758 0.719
O 0.208 0.746 0.719
Rb has 7 to 9 O at 2.78–3.35 Å (uncounted ones from 3.36); Er has 7 O at 2.21–2.38 Å; O–O contacts of 1.21–1.49 Å.

VASP's OSZICAR for S689 at 5 GPa, and the stress from its OUTCAR, to which the script adds a correction for the finite basis (the Pulay stress):
       N       E                     dE             d eps       ncg     rms          rms(c)
DAV:   1     0.435466440152E+04    0.43547E+04   -0.12380E+05 18855   0.166E+03
DAV:   2     0.344034387877E+03   -0.40106E+04   -0.37421E+04 24675   0.789E+02
DAV:   3    -0.474806560230E+03   -0.81884E+03   -0.76822E+03 28545   0.319E+02
DAV:   4    -0.556892160882E+03   -0.82086E+02   -0.78661E+02 31200   0.121E+02
DAV:   5    -0.563155672769E+03   -0.62635E+01   -0.60962E+01 29805   0.279E+01
DAV:   6    -0.564966542556E+03   -0.18109E+01   -0.18031E+01 31170   0.106E+01    0.121E+02
DAV:   7    -0.469237382045E+03    0.95729E+02   -0.66451E+01 27375   0.271E+01    0.734E+01
DAV:   8    -0.473980549963E+03   -0.47432E+01   -0.74333E+01 28575   0.332E+01    0.541E+01
DAV:   9    -0.465117498051E+03    0.88631E+01   -0.15081E+01 29655   0.172E+01    0.366E+01
DAV:  10    -0.462420933933E+03    0.26966E+01   -0.48387E+00 29415   0.113E+01    0.316E+01
DAV:  11    -0.463597263216E+03   -0.11763E+01   -0.11788E+01 28845   0.109E+01    0.257E+01
DAV:  12    -0.466074709588E+03   -0.24774E+01   -0.58203E+00 28455   0.804E+00    0.195E+01
DAV:  13    -0.466406395651E+03   -0.33169E+00   -0.16477E+00 29145   0.839E+00    0.203E+01
DAV:  14    -0.465611402587E+03    0.79499E+00   -0.56073E+00 26025   0.446E+00    0.165E+01
DAV:  15    -0.465339614427E+03    0.27179E+00   -0.15201E+00 27225   0.353E+00    0.123E+01
DAV:  16    -0.464188409204E+03    0.11512E+01   -0.17949E+00 28305   0.713E+00    0.752E+00
DAV:  17    -0.464351661910E+03   -0.16325E+00   -0.76059E-01 27885   0.294E+00    0.772E+00
DAV:  18    -0.464552184814E+03   -0.20052E+00   -0.15705E-01 25170   0.193E+00    0.674E+00
DAV:  19    -0.464718488000E+03   -0.16630E+00   -0.14975E-01 29220   0.199E+00    0.530E+00
DAV:  20    -0.464838910283E+03   -0.12042E+00   -0.12440E-01 28500   0.208E+00    0.372E+00
DAV:  21    -0.464831397215E+03    0.75131E-02   -0.11013E-01 28200   0.158E+00    0.316E+00
DAV:  22    -0.464820407655E+03    0.10990E-01   -0.70103E-02 29220   0.135E+00    0.253E+00
DAV:  23    -0.464830425641E+03   -0.10018E-01   -0.36357E-02 28035   0.105E+00    0.169E+00
DAV:  24    -0.464840454610E+03   -0.10029E-01   -0.54094E-02 28815   0.112E+00    0.962E-01
DAV:  25    -0.464838253065E+03    0.22015E-02   -0.13735E-02 28215   0.600E-01    0.770E-01
DAV:  26    -0.464834959901E+03    0.32932E-02   -0.78119E-03 29445   0.484E-01    0.618E-01
DAV:  27    -0.464832885559E+03    0.20743E-02   -0.46090E-03 28185   0.324E-01    0.459E-01
DAV:  28    -0.464830514837E+03    0.23707E-02   -0.18866E-03 30180   0.224E-01    0.398E-01
DAV:  29    -0.464829635500E+03    0.87934E-03   -0.68636E-04 29025   0.116E-01    0.358E-01
DAV:  30    -0.464828585747E+03    0.10498E-02   -0.25415E-04 28500   0.988E-02    0.323E-01
DAV:  31    -0.464826175251E+03    0.24105E-02   -0.13166E-03 27000   0.251E-01    0.216E-01
DAV:  32    -0.464825189238E+03    0.98601E-03   -0.15530E-03 28740   0.165E-01    0.161E-01
DAV:  33    -0.464825131262E+03    0.57976E-04   -0.28295E-04 25785   0.626E-02    0.149E-01
DAV:  34    -0.464824737348E+03    0.39391E-03   -0.78017E-05 22710   0.648E-02    0.132E-01
DAV:  35    -0.464823975981E+03    0.76137E-03   -0.64262E-04 26685   0.162E-01    0.945E-02
DAV:  36    -0.464823801745E+03    0.17424E-03   -0.55388E-04 28200   0.920E-02    0.654E-02
DAV:  37    -0.464823714923E+03    0.86822E-04   -0.13005E-04 25830   0.611E-02    0.556E-02
DAV:  38    -0.464823682850E+03    0.32073E-04   -0.81377E-05 23700   0.458E-02    0.333E-02
DAV:  39    -0.464823681612E+03    0.12378E-05   -0.25453E-05 17820   0.261E-02
   1 F= -.46482368E+03 E0= -.46482368E+03  d E =-.117332E-12  mag=     3.9974
  in kB      47.51256    45.77417    48.84928    -0.09109    -0.13747    -0.39899
  external pressure =       47.38 kB  Pullay stress =        0.00 kB

S951 at 5 GPa, as DFT relaxed it:
P1; a 6.199, b 6.254, c 16.129, α 89.6, β 80.4, γ 86.8
Rb 0.833 0.007 0.833
Rb 0.362 0.537 0.833
Rb 0.120 0.005 0.166
Rb 0.652 0.534 0.166
Rb 0.515 0.544 0.499
Rb 0.969 0.998 0.499
Er 0.566 0.021 0.327
Er 0.066 0.519 0.327
Er 0.418 0.022 0.671
Er 0.917 0.520 0.671
Cl 0.028 0.484 0.499
Cl 0.616 0.046 0.156
Cl 0.165 0.494 0.155
Cl 0.320 0.048 0.841
Cl 0.865 0.496 0.843
Cl 0.456 0.057 0.499
O 0.647 0.770 0.716
O 0.148 0.773 0.712
O 0.797 0.270 0.372
O 0.236 0.191 0.327
O 0.038 0.770 0.965
O 0.537 0.787 0.963
O 0.543 0.382 0.004
O 0.973 0.198 0.010
O 0.533 0.197 0.985
O 0.093 0.340 0.988
O 0.422 0.794 0.031
O 0.926 0.757 0.034
O 0.088 0.192 0.670
O 0.685 0.274 0.626
O 0.297 0.771 0.372
O 0.795 0.770 0.375
O 0.189 0.769 0.626
O 0.690 0.772 0.623
O 0.396 0.349 0.328
O 0.833 0.271 0.286
O 0.247 0.350 0.672
O 0.652 0.269 0.712
O 0.334 0.769 0.286
O 0.836 0.770 0.283
Rb has 7 or 8 O at 2.82–3.36 Å; Er has 8 O at 2.25–2.38 Å; O–O contacts of 1.21–1.47 Å.

VASP's OSZICAR for S951 at 5 GPa, and the stress from its OUTCAR, to which the script adds a correction for the finite basis (the Pulay stress):
       N       E                     dE             d eps       ncg     rms          rms(c)
DAV:   1    -0.464639147527E+03   -0.46464E+03   -0.32581E-04 28695   0.760E-02    0.627E-02
DAV:   2    -0.464639148461E+03   -0.93428E-06   -0.18554E-05 14565   0.210E-02    0.591E-02
DAV:   3    -0.464639146769E+03    0.16924E-05   -0.16959E-05 13845   0.320E-02    0.312E-02
DAV:   4    -0.464639147541E+03   -0.77256E-06   -0.55779E-06 13275   0.173E-02    0.250E-02
DAV:   5    -0.464639145828E+03    0.17134E-05   -0.58359E-06 13200   0.271E-02
   1 F= -.46463915E+03 E0= -.46463877E+03  d E =-.752516E-03  mag=    12.0000
  in kB      48.46517    48.36599    47.90425     0.19141    -0.10044    -0.12913
  external pressure =       48.25 kB  Pullay stress =        0.00 kB

S20 at 5 GPa, as DFT relaxed it:
P1; a 6.264, b 6.443, c 16.812, α 80.1, β 87.2, γ 78.5
Rb 0.370 0.151 0.694
Rb 0.641 0.587 0.242
Rb 0.146 0.076 0.235
Rb 0.374 0.435 0.079
Rb 0.914 0.874 0.088
Rb 0.912 0.575 0.707
Er 0.932 0.947 0.867
Er 0.359 0.072 0.915
Er 0.910 0.432 0.930
Er 0.380 0.588 0.851
Cl 0.876 0.389 0.092
Cl 0.149 0.575 0.244
Cl 0.869 0.090 0.706
Cl 0.409 0.638 0.687
Cl 0.639 0.083 0.244
Cl 0.417 0.920 0.078
O 0.717 0.710 0.842
O 0.175 0.368 0.839
O 0.640 0.762 0.923
O 0.497 0.169 0.419
O 0.463 0.355 0.388
O 0.034 0.097 0.957
O 0.148 0.485 0.492
O 0.650 0.939 0.565
O 0.368 0.795 0.372
O 0.142 0.473 0.565
O 0.723 0.766 0.547
O 0.068 0.201 0.399
O 0.651 0.258 0.859
O 0.258 0.923 0.825
O 0.572 0.311 0.941
O 0.908 0.841 0.395
O 0.833 0.688 0.387
O 0.116 0.651 0.942
O 0.088 0.913 0.549
O 0.584 0.375 0.550
O 0.894 0.275 0.368
O 0.204 0.040 0.551
O 0.768 0.342 0.524
O 0.409 0.768 0.443
Rb has 1 to 5 O at 2.58–3.28 Å (uncounted ones from 3.10); Er has 6 O at 2.11–2.45 Å; O–O contacts of 1.20–1.51 Å.

VASP's OSZICAR for S20 at 5 GPa, and the stress from its OUTCAR, to which the script adds a correction for the finite basis (the Pulay stress):
       N       E                     dE             d eps       ncg     rms          rms(c)
DAV:   1     0.528427043785E+04    0.52843E+04   -0.11159E+05 15928   0.174E+03
DAV:   2     0.762048272536E+03   -0.45222E+04   -0.42946E+04 21360   0.859E+02
DAV:   3    -0.315706932930E+03   -0.10778E+04   -0.99707E+03 27080   0.383E+02
DAV:   4    -0.523690013671E+03   -0.20798E+03   -0.19436E+03 29328   0.200E+02
DAV:   5    -0.559196243546E+03   -0.35506E+02   -0.32423E+02 28976   0.638E+01
DAV:   6    -0.568408802593E+03   -0.92126E+01   -0.85754E+01 29440   0.350E+01    0.562E+02
DAV:   7    -0.469716716546E+03    0.98692E+02   -0.63216E+01 28144   0.330E+01    0.677E+01
DAV:   8    -0.468174007492E+03    0.15427E+01   -0.29087E+01 29200   0.219E+01    0.541E+01
DAV:   9    -0.466486906950E+03    0.16871E+01   -0.14415E+01 29056   0.161E+01    0.761E+01
DAV:  10    -0.466144280567E+03    0.34263E+00   -0.50250E+00 28560   0.911E+00    0.456E+01
DAV:  11    -0.465969771137E+03    0.17451E+00   -0.13532E+00 28824   0.571E+00    0.371E+01
DAV:  12    -0.465845487709E+03    0.12428E+00   -0.48497E-01 29440   0.304E+00    0.248E+01
DAV:  13    -0.465725023500E+03    0.12046E+00   -0.98176E-02 28784   0.176E+00    0.164E+01
DAV:  14    -0.465555766066E+03    0.16926E+00   -0.15460E-01 27936   0.277E+00    0.474E+00
DAV:  15    -0.465542889849E+03    0.12876E-01   -0.98361E-02 27560   0.112E+00    0.335E+00
DAV:  16    -0.465524372588E+03    0.18517E-01   -0.13579E-02 29200   0.562E-01    0.248E+00
DAV:  17    -0.465503092993E+03    0.21280E-01   -0.12640E-02 28816   0.559E-01    0.140E+00
DAV:  18    -0.465454473996E+03    0.48619E-01   -0.19914E-02 27832   0.142E+00    0.180E+00
DAV:  19    -0.465448852284E+03    0.56217E-02   -0.31620E-02 28104   0.689E-01    0.366E+00
DAV:  20    -0.465446281681E+03    0.25706E-02   -0.49548E-03 28840   0.323E-01    0.216E+00
DAV:  21    -0.465434935868E+03    0.11346E-01   -0.77261E-03 27192   0.756E-01    0.138E+00
DAV:  22    -0.465433712103E+03    0.12238E-02   -0.86842E-03 28520   0.366E-01    0.101E+00
DAV:  23    -0.465432684179E+03    0.10279E-02   -0.12929E-03 28464   0.261E-01    0.102E+00
DAV:  24    -0.465432333724E+03    0.35045E-03   -0.19648E-03 28520   0.198E-01    0.321E-01
DAV:  25    -0.465432400019E+03   -0.66295E-04   -0.85124E-04 28328   0.106E-01    0.141E-01
DAV:  26    -0.465432404876E+03   -0.48566E-05   -0.15353E-04 22360   0.554E-02    0.333E-01
DAV:  27    -0.465432400222E+03    0.46543E-05   -0.29436E-05 13824   0.413E-02
   1 F= -.46543240E+03 E0= -.46543240E+03  d E =-.754614E-09  mag=    16.0001
  in kB      47.32562    47.57086    48.42696    -0.11404    -0.02076    -0.05396
  external pressure =       47.77 kB  Pullay stress =        0.00 kB

S3 at 5 GPa, as DFT relaxed it:
P1; a 6.204, b 6.417, c 17.114, α 80.6, β 84.7, γ 79.6
Rb 0.309 0.899 0.384
Rb 0.808 0.428 0.368
Rb 0.073 0.482 0.831
Rb 0.042 0.787 0.212
Rb 0.621 0.893 0.849
Rb 0.582 0.211 0.225
Er 0.045 0.407 0.053
Er 0.623 0.282 0.005
Er 0.073 0.923 0.989
Er 0.595 0.767 0.068
Cl 0.304 0.398 0.383
Cl 0.122 0.968 0.828
Cl 0.812 0.925 0.376
Cl 0.572 0.408 0.847
Cl 0.541 0.726 0.229
Cl 0.087 0.270 0.213
O 0.344 0.593 0.997
O 0.712 0.433 0.095
O 0.252 0.652 0.077
O 0.949 0.189 0.676
O 0.868 0.360 0.695
O 0.867 0.699 0.978
O 0.898 0.193 0.523
O 0.559 0.589 0.506
O 0.394 0.732 0.704
O 0.516 0.005 0.522
O 0.600 0.537 0.574
O 0.350 0.309 0.695
O 0.414 0.038 0.982
O 0.801 0.990 0.079
O 0.324 0.097 0.061
O 0.847 0.778 0.703
O 0.802 0.828 0.635
O 0.957 0.258 0.962
O 0.448 0.178 0.542
O 0.129 0.530 0.570
O 0.498 0.159 0.698
O 0.056 0.052 0.523
O 0.031 0.612 0.511
O 0.280 0.828 0.651
Rb has 1 to 4 O at 2.58–3.40 Å (uncounted ones from 3.14); Er has 6 O at 2.11–2.45 Å; O–O contacts of 1.20–1.51 Å.

VASP's OSZICAR for S3 at 5 GPa, and the stress from its OUTCAR, to which the script adds a correction for the finite basis (the Pulay stress):
       N       E                     dE             d eps       ncg     rms          rms(c)
DAV:   1     0.443831787435E+04    0.44383E+04   -0.12006E+05 18210   0.165E+03
DAV:   2     0.395322719806E+03   -0.40430E+04   -0.37857E+04 24135   0.786E+02
DAV:   3    -0.465394119422E+03   -0.86072E+03   -0.80211E+03 28425   0.319E+02
DAV:   4    -0.561553621121E+03   -0.96160E+02   -0.89670E+02 31155   0.127E+02
DAV:   5    -0.570705333996E+03   -0.91517E+01   -0.86607E+01 29880   0.320E+01
DAV:   6    -0.573179641546E+03   -0.24743E+01   -0.24445E+01 31200   0.122E+01    0.135E+02
DAV:   7    -0.472337754730E+03    0.10084E+03   -0.26026E+01 27615   0.283E+01    0.784E+01
DAV:   8    -0.468350076863E+03    0.39877E+01   -0.20174E+01 30270   0.194E+01    0.505E+01
DAV:   9    -0.467668124697E+03    0.68195E+00   -0.41979E+00 30375   0.814E+00    0.381E+01
DAV:  10    -0.466508726558E+03    0.11594E+01   -0.34664E+00 28620   0.106E+01    0.133E+01
DAV:  11    -0.466284802960E+03    0.22392E+00   -0.96165E-01 28050   0.387E+00    0.458E+00
DAV:  12    -0.466084196929E+03    0.20061E+00   -0.26591E-01 30285   0.277E+00    0.468E+00
DAV:  13    -0.465880256126E+03    0.20394E+00   -0.14127E-01 30180   0.220E+00    0.216E+00
DAV:  14    -0.465771454042E+03    0.10880E+00   -0.10661E-01 29940   0.173E+00    0.133E+00
DAV:  15    -0.465720444750E+03    0.51009E-01   -0.34427E-02 29265   0.954E-01    0.120E+00
DAV:  16    -0.465677287641E+03    0.43157E-01   -0.13168E-02 29460   0.702E-01    0.791E-01
DAV:  17    -0.465564758146E+03    0.11253E+00   -0.57482E-02 28590   0.205E+00    0.141E+00
DAV:  18    -0.465536107554E+03    0.28651E-01   -0.61838E-02 28140   0.122E+00    0.119E+00
DAV:  19    -0.465531762996E+03    0.43446E-02   -0.26044E-02 28935   0.608E-01    0.579E-01
DAV:  20    -0.465528782004E+03    0.29810E-02   -0.35125E-03 29535   0.344E-01    0.451E-01
DAV:  21    -0.465525731536E+03    0.30505E-02   -0.47951E-03 28425   0.415E-01    0.208E-01
DAV:  22    -0.465525092203E+03    0.63933E-03   -0.36525E-03 29235   0.310E-01    0.166E-01
DAV:  23    -0.465525226686E+03   -0.13448E-03   -0.16816E-03 25245   0.160E-01    0.153E-01
DAV:  24    -0.465525239856E+03   -0.13169E-04   -0.25762E-04 28890   0.814E-02    0.168E-01
DAV:  25    -0.465525250914E+03   -0.11058E-04   -0.19776E-05 16620   0.261E-02
   1 F= -.46552525E+03 E0= -.46552525E+03  d E =-.226398E-07  mag=    16.0000
  in kB      47.70474    47.79120    48.68142    -0.14931     0.01163     0.02155
  external pressure =       48.06 kB  Pullay stress =        0.00 kB

RbClO4 at 5 GPa, as DFT relaxed it:
Pnma; a 8.740, b 5.431, c 6.980, α 90.0, β 90.0, γ 90.0
Rb 4c 0.180 0.250 0.830
Cl 4c 0.075 0.250 0.307
O 8d 0.920 0.534 0.815
O 4c 0.437 0.250 0.081
O 4c 0.709 0.250 0.070
Rb has 10 O at 2.75–2.97 Å; Cl has 4 O at 1.44–1.45 Å.

VASP's OSZICAR for RbClO4 at 5 GPa, and the stress from its OUTCAR, to which the script adds a correction for the finite basis (the Pulay stress):
       N       E                     dE             d eps       ncg     rms          rms(c)
DAV:   1    -0.196662054795E+03   -0.19666E+03   -0.35835E+00  5900   0.153E+01    0.323E+00
DAV:   2    -0.196613134739E+03    0.48920E-01   -0.39327E-01  5944   0.334E+00    0.347E+00
DAV:   3    -0.196616688862E+03   -0.35541E-02   -0.55799E-02  7096   0.930E-01    0.219E+00
DAV:   4    -0.196617984933E+03   -0.12961E-02   -0.86138E-03  7360   0.367E-01    0.358E+00
DAV:   5    -0.196619068469E+03   -0.10835E-02   -0.23410E-03  6184   0.246E-01    0.240E+00
DAV:   6    -0.196618480682E+03    0.58779E-03   -0.99116E-04  6368   0.171E-01    0.926E-01
DAV:   7    -0.196618499932E+03   -0.19250E-04   -0.21801E-04  5360   0.598E-02    0.839E-01
DAV:   8    -0.196618526827E+03   -0.26895E-04   -0.14721E-05  3328   0.256E-02    0.732E-01
DAV:   9    -0.196618474765E+03    0.52062E-04   -0.11920E-04  6304   0.521E-02    0.130E-01
DAV:  10    -0.196618473791E+03    0.97379E-06   -0.39613E-05  4040   0.259E-02
   1 F= -.19661847E+03 E0= -.19661847E+03  d E =-.375910E-32
  in kB      46.28805    47.94240    45.90937     0.00000     0.00000     0.00000
  external pressure =       46.71 kB  Pullay stress =        0.00 kB

RbCl at 5 GPa, as DFT relaxed it:
Pm-3m; a 3.703, b 3.703, c 3.703, α 90.0, β 90.0, γ 90.0
Rb 1b 0.500 0.500 0.500
Cl 1a 0.000 0.000 0.000
Rb has 14 neighbours at 3.21–3.70 Å; Cl has 8 neighbours at 3.21 Å.

VASP's OSZICAR for RbCl at 5 GPa, and the stress from its OUTCAR, to which the script adds a correction for the finite basis (the Pulay stress):
       N       E                     dE             d eps       ncg     rms          rms(c)
DAV:   1    -0.260269319153E+02   -0.26027E+02   -0.37791E-01  1280   0.252E+00    0.396E+00
DAV:   2    -0.260277810410E+02   -0.84913E-03   -0.16601E-02  2144   0.464E-01    0.230E+00
DAV:   3    -0.260282174109E+02   -0.43637E-03   -0.74300E-03  1936   0.263E-01    0.357E+00
DAV:   4    -0.260278519164E+02    0.36549E-03   -0.11732E-03  1968   0.102E-01    0.995E-01
DAV:   5    -0.260279646678E+02   -0.11275E-03   -0.35614E-04  1808   0.728E-02    0.109E+00
DAV:   6    -0.260279394184E+02    0.25249E-04   -0.12225E-04  1952   0.244E-02    0.160E-02
DAV:   7    -0.260279405920E+02   -0.11736E-05   -0.59635E-07  1472   0.337E-03    0.215E-02
DAV:   8    -0.260279408829E+02   -0.29091E-06   -0.41274E-07  1632   0.324E-03
   1 F= -.26027941E+02 E0= -.26027941E+02  d E =-.547974E-21
  in kB      49.68674    49.68674    49.68674     0.00000     0.00000     0.00000
  external pressure =       49.69 kB  Pullay stress =        0.00 kB

Further known sources of error: forms, sites, paths or phases that the search missed.
